# Ordering by a cluster expansion and Monte Carlo: Na4SrTe2F2

DFT here is VASP in r²SCAN+rVV10.

## The cells

The lattice of Na4SrTe2F2 (F3), in its primitive cell (Å, degrees and fractional coordinates), with the shared sites' fillings Na 0.8, Sr 0.2
Pbam; a 6.710, b 13.253, c 4.754, α 90.0, β 90.0, γ 90.0
Na/Sr 0.500 0.500 0.500
Na/Sr 0.000 0.000 0.500
F 0.254 0.869 0.500
F 0.754 0.631 0.500
F 0.246 0.369 0.500
F 0.746 0.131 0.500
Te 0.214 0.133 0.000
Te 0.714 0.367 0.000
Te 0.786 0.867 0.000
Te 0.286 0.633 0.000
Na/Sr 0.035 0.736 0.500
Na/Sr 0.535 0.764 0.500
Na/Sr 0.465 0.236 0.500
Na/Sr 0.965 0.264 0.500
Na/Sr 0.205 0.391 0.000
Na/Sr 0.705 0.109 0.000
Na/Sr 0.795 0.609 0.000
Na/Sr 0.295 0.891 0.000

The last line of VASP's OSZICAR on the fine mesh, in eV for the primitive cell
O1, 18 atoms: 1 F= -.21567958E+03 E0= -.21567958E+03  d E =-.230887E-27
O2, 36 atoms: 1 F= -.43122877E+03 E0= -.43122877E+03  d E =-.190177E-13
O3, 18 atoms: 1 F= -.21557170E+03 E0= -.21557170E+03  d E =-.254886E-15
O4, 36 atoms: 1 F= -.43111240E+03 E0= -.43111240E+03  d E =-.944970E-30
O5, 18 atoms: 1 F= -.21555544E+03 E0= -.21555544E+03  d E =-.115126E-37
O6, 18 atoms: 1 F= -.21547746E+03 E0= -.21547746E+03  d E =-.323536E-16
O7, 18 atoms: 1 F= -.21546324E+03 E0= -.21546324E+03  d E =-.164659E-11
O8, 36 atoms: 1 F= -.43086679E+03 E0= -.43086679E+03  d E =-.419966E-21
O9, 18 atoms: 1 F= -.21543168E+03 E0= -.21543168E+03  d E =-.303489E-32
O10, 18 atoms: 1 F= -.21542355E+03 E0= -.21542355E+03  d E =-.413670E-20
O11, 36 atoms: 1 F= -.43083178E+03 E0= -.43083178E+03  d E =-.622138E-22
O12, 18 atoms: 1 F= -.21540740E+03 E0= -.21540740E+03  d E =-.101635E-12
O13, 36 atoms: 1 F= -.43074102E+03 E0= -.43074102E+03  d E =-.167193E-16
O14, 36 atoms: 1 F= -.43072495E+03 E0= -.43072495E+03  d E =-.221151E-24
O15, 18 atoms: 1 F= -.21530879E+03 E0= -.21530879E+03  d E =-.484362E-24
O16, 18 atoms: 1 F= -.21526219E+03 E0= -.21526219E+03  d E =-.123979E-28
O17, 18 atoms: 1 F= -.21525650E+03 E0= -.21525650E+03  d E =-.714402E-28
O18, 18 atoms: 1 F= -.21510863E+03 E0= -.21510863E+03  d E =-.105094E-29
O19, 18 atoms: 1 F= -.21496655E+03 E0= -.21496655E+03  d E =-.311384E-14
O20, 18 atoms: 1 F= -.21489952E+03 E0= -.21489952E+03  d E =-.335751E-15
O21, 18 atoms: 1 F= -.21456691E+03 E0= -.21456691E+03  d E =-.375840E-18

Orderings in DFT, in meV per atom from the lowest. Those without an earlier name are named O with their rank
| Ordering | Atoms | Space group | Volume (Å³/atom) | Gap in r²SCAN+rVV10 (eV) | DFT | Predicted with it left out |
| --- | --- | --- | --- | --- | --- | --- |
| O1 | 18 | Pmc2_1 | 23.18 | 3.252 | 0.00 | 0.80 |
| O2 | 36 | Pm | 23.24 | 3.053 | 3.62 | 3.86 |
| O3 | 18 | Pm | 23.24 | 2.987 | 5.99 | 6.79 |
| O4 | 36 | P1 | 23.12 | 3.118 | 6.85 | 7.66 |
| O5 | 18 | Pmc2_1 | 23.22 | 2.998 | 6.90 | 6.84 |
| O6 | 18 | Pmc2_1 | 23.40 | 3.043 | 11.23 | 13.38 |
| O7 | 18 | P2/m | 23.41 | 3.045 | 12.02 | 14.54 |
| O8 | 36 | P1 | 23.34 | 3.025 | 13.68 | 11.93 |
| O9 | 18 | Pm | 23.37 | 2.937 | 13.77 | 12.78 |
| O10 | 18 | Pm | 23.39 | 2.861 | 14.22 | 13.46 |
| O11 | 36 | P1 | 23.34 | 3.000 | 14.65 | 14.93 |
| O12 | 18 | Pmc2_1 | 23.46 | 2.724 | 15.12 | 17.06 |
| O13 | 36 | P1 | 23.42 | 3.032 | 17.17 | 15.94 |
| O14 | 36 | P1 | 23.40 | 3.023 | 17.62 | 16.14 |
| O15 | 18 | P2/m | 23.36 | 2.794 | 20.60 | 20.26 |
| O16 | 18 | Pm | 23.50 | 2.489 | 23.19 | 22.05 |
| O17 | 18 | Pm | 23.51 | 2.378 | 23.50 | 23.39 |
| O18 | 18 | Pm | 23.60 | 2.358 | 31.72 | 31.33 |
| O19 | 18 | Pm | 23.71 | 2.210 | 39.61 | 39.08 |
| O20 | 18 | Pm | 23.90 | 2.124 | 43.34 | 47.42 |
| O21 | 18 | Pmc2_1 | 24.39 | 1.204 | 61.81 | 60.54 |

## The lowest new orderings as DFT relaxed them

O1: a 4.755, b 6.618, c 13.260, α 90.0, β 90.0, γ 90.0
Sr 1.000 0.750 0.501
Sr 0.000 0.250 0.001
F 0.000 0.998 0.868
F 1.000 0.498 0.633
F 1.000 0.002 0.368
F 0.000 0.502 0.133
Te 0.500 0.033 0.133
Te 0.500 0.533 0.369
Te 0.500 0.467 0.869
Te 0.500 0.967 0.633
Na 1.000 0.213 0.732
Na 0.000 0.714 0.770
Na 0.000 0.787 0.232
Na 1.000 0.286 0.270
Na 0.500 0.054 0.382
Na 0.500 0.553 0.121
Na 0.500 0.447 0.621
Na 0.500 0.946 0.882
Energy 0.00 meV per atom.

O2: a 4.763, b 13.222, c 14.864, α 116.7, β 90.0, γ 90.0
Sr 0.000 0.001 0.501
Sr 0.000 0.999 0.999
F 0.000 0.307 0.867
F 0.000 0.940 0.632
F 0.000 0.061 0.368
F 0.000 0.695 0.129
Te 0.500 0.960 0.133
Te 0.500 0.826 0.366
Te 0.500 0.045 0.870
Te 0.500 0.173 0.631
Na 0.000 0.347 0.730
Na 0.000 0.116 0.770
Na 0.000 0.888 0.230
Na 0.000 0.654 0.258
Na 0.500 0.098 0.383
Na 0.500 0.714 0.112
Na 0.500 0.915 0.628
Na 0.500 0.288 0.878
Na 0.000 0.480 0.510
Sr 0.000 0.500 0.997
F 0.000 0.807 0.866
F 0.000 0.436 0.635
F 0.000 0.567 0.362
F 0.000 0.192 0.133
Te 0.500 0.461 0.134
Te 0.500 0.330 0.368
Te 0.500 0.542 0.868
Te 0.500 0.673 0.634
Na 0.000 0.842 0.728
Na 0.000 0.613 0.761
Na 0.000 0.381 0.235
Na 0.000 0.156 0.271
Sr 0.500 0.592 0.395
Na 0.500 0.212 0.121
Na 0.500 0.412 0.616
Na 0.500 0.786 0.876
Energy 3.62 meV per atom.

O3: a 4.739, b 6.618, c 13.338, α 90.5, β 90.0, γ 90.0
Sr 0.500 0.496 0.502
Na 0.500 0.049 0.985
F 0.500 0.721 0.137
F 0.500 0.233 0.372
F 0.500 0.752 0.632
F 0.500 0.267 0.863
Te 0.000 0.792 0.866
Te 0.000 0.280 0.629
Te 0.000 0.202 0.132
Te 0.000 0.705 0.363
Na 0.500 0.961 0.265
Na 0.500 0.440 0.241
Na 0.500 0.544 0.771
Na 0.500 0.037 0.737
Na 0.000 0.800 0.625
Na 0.000 0.289 0.874
Na 0.000 0.179 0.387
Sr 0.000 0.699 0.102
Energy 5.99 meV per atom.

O4: a 8.163, b 8.159, c 13.168, α 89.5, β 90.4, γ 108.3
Na 0.479 0.004 0.507
Na 0.233 0.233 0.998
F 0.375 0.122 0.131
F 0.625 0.865 0.366
F 0.371 0.130 0.632
F 0.627 0.877 0.868
Te 0.110 0.892 0.869
Te 0.362 0.646 0.633
Te 0.395 0.603 0.133
Te 0.144 0.859 0.365
Na 0.269 0.239 0.261
Na 0.496 0.964 0.237
Na 0.494 0.030 0.761
Na 0.742 0.772 0.734
Na 0.117 0.909 0.626
Sr 0.357 0.646 0.890
Na 0.415 0.609 0.393
Na 0.141 0.860 0.111
Sr 0.002 0.515 0.504
Na 0.770 0.764 0.996
F 0.878 0.620 0.127
F 0.121 0.371 0.371
F 0.875 0.632 0.633
F 0.123 0.376 0.870
Te 0.605 0.392 0.866
Te 0.857 0.146 0.633
Te 0.891 0.106 0.134
Te 0.642 0.355 0.366
Na 0.760 0.727 0.255
Na 0.035 0.497 0.231
Na 0.968 0.511 0.771
Na 0.230 0.261 0.737
Na 0.585 0.389 0.615
Na 0.860 0.139 0.885
Sr 0.887 0.091 0.389
Sr 0.646 0.350 0.107
Energy 6.85 meV per atom.

O5: a 4.758, b 6.632, c 13.247, α 90.0, β 90.0, γ 90.0
Na 0.000 0.303 0.506
Na 0.000 0.697 0.006
F 0.000 0.016 0.865
F 0.000 0.522 0.631
F 0.000 0.984 0.365
F 0.000 0.478 0.131
Te 0.500 0.954 0.137
Te 0.500 0.461 0.370
Te 0.500 0.539 0.870
Te 0.500 0.046 0.637
Na 0.000 0.789 0.730
Na 0.000 0.300 0.754
Na 0.000 0.211 0.230
Na 0.000 0.700 0.254
Sr 0.500 0.956 0.396
Na 0.500 0.455 0.118
Na 0.500 0.545 0.618
Sr 0.500 0.044 0.896
Energy 6.90 meV per atom.

O6: a 4.677, b 6.868, c 13.114, α 90.0, β 90.0, γ 90.0
Na 0.000 0.235 0.504
Na 0.000 0.765 0.004
F 0.000 0.001 0.872
F 0.000 0.481 0.629
F 0.000 0.999 0.372
F 0.000 0.519 0.129
Te 0.500 0.971 0.132
Te 0.500 0.468 0.366
Te 0.500 0.532 0.866
Te 0.500 0.029 0.632
Sr 0.000 0.768 0.735
Na 0.000 0.271 0.767
Sr 0.000 0.232 0.235
Na 0.000 0.729 0.267
Na 0.500 0.940 0.400
Na 0.500 0.507 0.103
Na 0.500 0.493 0.603
Na 0.500 0.060 0.900
Energy 11.23 meV per atom.

O7: a 4.674, b 6.873, c 13.119, α 88.6, β 90.0, γ 90.0
Na 0.500 0.496 0.499
Na 0.500 0.997 0.999
F 0.500 0.753 0.129
F 0.500 0.261 0.371
F 0.500 0.734 0.628
F 0.500 0.241 0.869
Te 0.000 0.774 0.865
Te 0.000 0.281 0.631
Te 0.000 0.220 0.133
Te 0.000 0.713 0.368
Sr 0.500 0.978 0.266
Na 0.500 0.478 0.233
Na 0.500 0.516 0.765
Sr 0.500 0.016 0.733
Na 0.000 0.745 0.603
Na 0.000 0.299 0.898
Na 0.000 0.248 0.396
Na 0.000 0.696 0.100
Energy 12.02 meV per atom.

O8: a 8.225, b 8.217, c 13.229, α 90.0, β 90.0, γ 110.0
Na 0.495 0.987 0.490
Sr 0.249 0.248 0.005
F 0.374 0.126 0.133
F 0.617 0.878 0.368
F 0.367 0.133 0.630
F 0.630 0.871 0.871
Te 0.108 0.887 0.871
Te 0.359 0.642 0.633
Te 0.397 0.611 0.132
Te 0.142 0.861 0.368
Na 0.262 0.233 0.273
Na 0.505 0.994 0.238
Sr 0.480 0.004 0.764
Na 0.760 0.774 0.746
Na 0.090 0.897 0.598
Na 0.360 0.636 0.893
Na 0.372 0.608 0.386
Na 0.151 0.837 0.111
Na 0.016 0.503 0.497
Na 0.754 0.748 0.998
F 0.880 0.619 0.130
F 0.124 0.377 0.370
F 0.877 0.630 0.633
F 0.125 0.371 0.871
Te 0.611 0.391 0.866
Te 0.847 0.143 0.632
Te 0.886 0.106 0.133
Te 0.640 0.357 0.366
Sr 0.765 0.739 0.265
Na 0.022 0.478 0.236
Na 0.996 0.518 0.764
Na 0.209 0.261 0.732
Sr 0.606 0.408 0.604
Na 0.854 0.147 0.895
Na 0.897 0.128 0.394
Na 0.660 0.351 0.110
Energy 13.68 meV per atom.

O9: a 4.734, b 6.742, c 13.177, α 90.3, β 90.0, γ 90.0
Na 0.500 0.444 0.505
Na 0.500 0.009 0.994
F 0.500 0.762 0.124
F 0.500 0.240 0.366
F 0.500 0.729 0.629
F 0.500 0.256 0.876
Te 0.000 0.785 0.862
Te 0.000 0.270 0.631
Te 0.000 0.216 0.130
Te 0.000 0.712 0.363
Na 0.500 0.975 0.258
Sr 0.500 0.477 0.230
Na 0.500 0.524 0.778
Na 0.500 0.040 0.752
Sr 0.000 0.778 0.610
Na 0.000 0.292 0.893
Na 0.000 0.193 0.390
Na 0.000 0.744 0.093
Energy 13.77 meV per atom.

O10: a 4.729, b 6.736, c 13.223, α 88.6, β 90.0, γ 90.0
Na 0.500 0.531 0.498
Na 0.500 0.000 0.007
F 0.500 0.744 0.123
F 0.500 0.251 0.367
F 0.500 0.740 0.631
F 0.500 0.249 0.873
Te 0.000 0.778 0.865
Te 0.000 0.282 0.630
Te 0.000 0.213 0.136
Te 0.000 0.715 0.368
Na 0.500 0.953 0.247
Na 0.500 0.471 0.221
Na 0.500 0.524 0.770
Sr 0.500 0.022 0.739
Na 0.000 0.751 0.608
Na 0.000 0.304 0.907
Sr 0.000 0.206 0.386
Na 0.000 0.712 0.106
Energy 14.22 meV per atom.

O11: a 8.234, b 8.233, c 13.984, α 101.2, β 101.2, γ 109.7
Na 0.243 0.734 0.501
Na 0.261 0.252 0.997
F 0.939 0.684 0.128
F 0.303 0.562 0.369
F 0.190 0.937 0.629
F 0.560 0.807 0.869
Te 0.039 0.830 0.866
Te 0.184 0.455 0.635
Te 0.956 0.174 0.136
Te 0.818 0.539 0.372
Sr 0.899 0.862 0.269
Na 0.137 0.597 0.232
Na 0.347 0.873 0.760
Na 0.612 0.639 0.737
Na 0.910 0.702 0.611
Na 0.306 0.586 0.890
Na 0.104 0.326 0.397
Na 0.693 0.418 0.102
Na 0.780 0.256 0.512
Na 0.744 0.729 0.991
F 0.432 0.202 0.128
F 0.812 0.067 0.374
F 0.696 0.441 0.632
F 0.062 0.312 0.871
Te 0.543 0.321 0.866
Te 0.674 0.960 0.635
Te 0.460 0.680 0.132
Te 0.326 0.045 0.367
Na 0.383 0.381 0.260
Sr 0.620 0.115 0.237
Na 0.890 0.417 0.764
Na 0.100 0.128 0.738
Sr 0.416 0.198 0.612
Sr 0.798 0.091 0.890
Na 0.571 0.788 0.403
Na 0.181 0.896 0.094
Energy 14.65 meV per atom.

O12: a 4.725, b 6.621, c 13.495, α 90.0, β 90.0, γ 90.0
Na 0.000 0.946 0.230
Na 0.000 0.446 0.770
F 0.000 0.221 0.889
F 0.000 0.721 0.111
F 0.000 0.293 0.385
F 0.000 0.793 0.615
Te 0.500 0.305 0.613
Te 0.500 0.805 0.387
Te 0.500 0.698 0.880
Te 0.500 0.198 0.120
Na 0.000 0.443 0.017
Na 0.000 0.943 0.983
Na 0.000 0.055 0.504
Na 0.000 0.555 0.496
Sr 0.500 0.311 0.349
Sr 0.500 0.811 0.651
Na 0.500 0.702 0.118
Na 0.500 0.202 0.882
Energy 15.12 meV per atom.

O13: a 6.670, b 9.543, c 14.083, α 109.8, β 89.2, γ 90.2
Sr 0.490 0.510 0.501
Sr 0.995 0.246 0.992
F 0.251 0.687 0.872
F 0.748 0.561 0.632
F 0.259 0.427 0.367
F 0.746 0.315 0.129
Te 0.212 0.565 0.132
Te 0.716 0.690 0.370
Te 0.781 0.932 0.868
Te 0.279 0.816 0.632
Na 0.032 0.637 0.747
Na 0.531 0.643 0.775
Na 0.464 0.364 0.222
Sr 0.967 0.387 0.269
Na 0.201 0.726 0.392
Na 0.693 0.575 0.103
Na 0.793 0.818 0.616
Na 0.297 0.933 0.891
Na 0.486 0.991 0.499
Na 0.004 0.752 0.001
F 0.250 0.181 0.866
F 0.755 0.065 0.635
F 0.252 0.936 0.366
F 0.747 0.817 0.133
Te 0.213 0.070 0.133
Te 0.719 0.183 0.372
Te 0.781 0.435 0.865
Te 0.290 0.314 0.632
Na 0.041 0.100 0.735
Na 0.528 0.124 0.769
Na 0.472 0.866 0.237
Na 0.974 0.881 0.257
Na 0.227 0.173 0.384
Na 0.690 0.030 0.103
Sr 0.803 0.299 0.616
Na 0.294 0.455 0.885
Energy 17.17 meV per atom.

O14: a 6.783, b 9.431, c 13.994, α 109.8, β 89.8, γ 90.3
Na 0.483 0.504 0.504
Na 0.027 0.265 0.005
F 0.254 0.684 0.869
F 0.732 0.563 0.628
F 0.243 0.439 0.375
F 0.761 0.311 0.130
Te 0.225 0.570 0.133
Te 0.717 0.685 0.369
Te 0.782 0.932 0.861
Te 0.279 0.819 0.634
Sr 0.020 0.613 0.733
Na 0.522 0.630 0.764
Sr 0.472 0.382 0.242
Na 0.973 0.395 0.273
Na 0.194 0.710 0.401
Na 0.735 0.563 0.106
Na 0.748 0.802 0.601
Na 0.295 0.948 0.891
Na 0.490 0.997 0.494
Na 0.038 0.739 0.004
F 0.253 0.188 0.869
F 0.733 0.066 0.626
F 0.246 0.935 0.373
F 0.772 0.810 0.129
Te 0.228 0.064 0.129
Te 0.715 0.180 0.360
Te 0.784 0.434 0.866
Te 0.280 0.315 0.628
Sr 0.019 0.121 0.732
Na 0.520 0.135 0.761
Na 0.471 0.860 0.248
Na 0.979 0.874 0.269
Na 0.199 0.186 0.392
Sr 0.728 0.041 0.104
Na 0.749 0.298 0.595
Na 0.317 0.449 0.899
Energy 17.62 meV per atom.

O15: a 4.787, b 6.644, c 13.226, α 91.2, β 90.0, γ 90.0
Na 0.500 0.500 0.500
Na 0.500 0.000 0.000
F 0.500 0.758 0.134
F 0.500 0.248 0.378
F 0.500 0.752 0.622
F 0.500 0.242 0.866
Te 0.000 0.778 0.870
Te 0.000 0.284 0.634
Te 0.000 0.222 0.130
Te 0.000 0.716 0.366
Na 0.500 0.970 0.286
Na 0.500 0.459 0.255
Na 0.500 0.541 0.745
Na 0.500 0.030 0.714
Na 0.000 0.785 0.601
Sr 0.000 0.282 0.881
Na 0.000 0.215 0.399
Sr 0.000 0.718 0.119
Energy 20.60 meV per atom.

O16: a 4.701, b 6.771, c 13.287, α 89.9, β 90.0, γ 90.0
Sr 0.500 0.493 0.509
Na 0.500 0.002 0.987
F 0.500 0.758 0.124
F 0.500 0.245 0.368
F 0.500 0.742 0.634
F 0.500 0.250 0.870
Te 0.000 0.783 0.866
Te 0.000 0.268 0.629
Te 0.000 0.207 0.130
Te 0.000 0.708 0.363
Na 0.500 0.973 0.254
Sr 0.500 0.469 0.223
Na 0.500 0.534 0.781
Na 0.500 0.026 0.744
Na 0.000 0.796 0.632
Na 0.000 0.283 0.886
Na 0.000 0.168 0.393
Na 0.000 0.743 0.090
Energy 23.19 meV per atom.

## Every temperature

Canonical Monte Carlo (mchammer), cooling 16 boxes of 6×4×6 cells with 1440 shared sites, for about 296 kept sweeps at each temperature. Energies are from the lowest ordering in DFT, and ± is the standard error over the boxes. Vibrations are left out. The random limit has 25.48 meV per atom (± 0.95 over refits, for its height over the lowest ordering's fitted energy), and an entropy of 0.2780 k per atom, from which the rest is integrated. Its error grows on cooling, and can take it below zero
| T (K) | Energy (meV/atom) | Heat capacity (k per shared site) | Entropy (k/atom) | Free energy (meV/atom) |
| --- | --- | --- | --- | --- |
| 40000 | 24.95 ± 0.03 | 0.000 ± 0.000 | 0.2779 | −933.04 |
| 16000 | 23.72 ± 0.02 | 0.003 ± 0.000 | 0.2773 | −358.61 |
| 9000 | 22.31 ± 0.01 | 0.006 ± 0.000 | 0.2759 | −191.65 |
| 6000 | 20.99 ± 0.01 | 0.013 ± 0.000 | 0.2738 | −120.55 |
| 4000 | 19.33 ± 0.01 | 0.023 ± 0.001 | 0.2697 | −73.65 |
| 3000 | 17.95 ± 0.01 | 0.035 ± 0.001 | 0.2651 | −50.58 |
| 2400 | 16.79 ± 0.01 | 0.045 ± 0.001 | 0.2600 | −36.99 |
| 2000 | 15.77 ± 0.01 | 0.059 ± 0.002 | 0.2546 | −28.11 |
| 1700 | 14.78 ± 0.01 | 0.071 ± 0.002 | 0.2484 | −21.60 |
| 1450 | 13.79 ± 0.02 | 0.087 ± 0.002 | 0.2410 | −16.32 |
| 1200 | 12.57 ± 0.01 | 0.116 ± 0.003 | 0.2302 | −11.24 |
| 1050 | 11.66 ± 0.01 | 0.134 ± 0.005 | 0.2207 | −8.32 |
| 900 | 10.53 ± 0.01 | 0.179 ± 0.003 | 0.2072 | −5.54 |
| 780 | 9.41 ± 0.01 | 0.231 ± 0.004 | 0.1917 | −3.48 |
| 736 | 8.87 ± 0.01 | 0.273 ± 0.006 | 0.1835 | −2.76 |
| 706 | 8.44 ± 0.01 | 0.314 ± 0.010 | 0.1765 | −2.30 |
| 680 | 7.96 ± 0.02 | 0.366 ± 0.010 | 0.1685 | −1.91 |
| 647 | 7.34 ± 0.02 | 0.493 ± 0.018 | 0.1576 | −1.45 |
| 618 | 6.58 ± 0.03 | 0.606 ± 0.030 | 0.1438 | −1.07 |
| 600 | 5.98 ± 0.02 | 0.684 ± 0.024 | 0.1323 | −0.86 |
| 559 | 4.34 ± 0.05 | 0.840 ± 0.059 | 0.0993 | −0.45 |
| 520 | 2.75 ± 0.07 | 0.627 ± 0.060 | 0.0650 | −0.17 |
| 500 | 1.98 ± 0.06 | 0.516 ± 0.058 | 0.0476 | −0.07 |
| 471 | 1.44 ± 0.07 | 0.374 ± 0.057 | 0.0346 | 0.03 |
| 450 | 1.06 ± 0.06 | 0.158 ± 0.022 | 0.0250 | 0.09 |
| 390 | 0.62 ± 0.04 | 0.048 ± 0.011 | 0.0129 | 0.19 |
| 340 | 0.49 ± 0.04 | 0.009 ± 0.003 | 0.0088 | 0.23 |
| 300 | 0.44 ± 0.03 | 0.008 ± 0.003 | 0.0070 | 0.26 |
| 260 | 0.43 ± 0.04 | 0.003 ± 0.002 | 0.0064 | 0.28 |
| 225 | 0.41 ± 0.03 | 0.002 ± 0.001 | 0.0055 | 0.30 |
| 195 | 0.39 ± 0.03 | 0.000 ± 0.000 | 0.0047 | 0.32 |
| 170 | 0.39 ± 0.03 | 0.000 ± 0.000 | 0.0043 | 0.33 |
| 145 | 0.38 ± 0.03 | 0.003 ± 0.003 | 0.0038 | 0.33 |
| 125 | 0.38 ± 0.03 | 0.000 ± 0.000 | 0.0037 | 0.34 |
| 105 | 0.38 ± 0.03 | 0.000 ± 0.000 | 0.0037 | 0.35 |
| 90 | 0.38 ± 0.03 | 0.000 ± 0.000 | 0.0037 | 0.35 |
| 75 | 0.38 ± 0.03 | 0.000 ± 0.000 | 0.0037 | 0.36 |
| 62 | 0.38 ± 0.03 | 0.000 ± 0.000 | 0.0037 | 0.36 |
| 50 | 0.38 ± 0.03 | 0.000 ± 0.000 | 0.0037 | 0.36 |
| 40 | 0.38 ± 0.03 | 0.000 ± 0.000 | 0.0037 | 0.37 |

Order of Na/Sr in those boxes. α is the Warren–Cowley parameter of a shell, with its number of neighbours: negative where unlike neighbours are commoner than by chance. The strongest wave's share of the occupations' variance, and the correlation beyond a quarter of the box along each axis (a root mean square), are near 0 without long-range order. Both leave out the order that comes from each element's preference for kinds of site, which the next table has, so they are also 0 in a crystal that is fully ordered in that way
| T (K) | α at 3.33 Å (1.6) | α at 3.37 Å (0.8) | α at 3.42 Å (1.6) | α at 3.50 Å (0.8) | α at 3.59 Å (1.6) | Strongest wave | Far along a | Far along b | Far along c |
| --- | --- | --- | --- | --- | --- | --- | --- | --- | --- |
| 40000 | −0.008 | 0.002 | −0.022 | −0.008 | −0.007 | 0.026 | 0.03 | 0.03 | 0.03 |
| 16000 | −0.019 | 0.001 | −0.046 | −0.023 | −0.015 | 0.026 | 0.03 | 0.03 | 0.03 |
| 9000 | −0.036 | 0.014 | −0.081 | −0.027 | −0.023 | 0.026 | 0.03 | 0.03 | 0.03 |
| 6000 | −0.044 | 0.022 | −0.121 | −0.042 | −0.030 | 0.027 | 0.03 | 0.03 | 0.03 |
| 4000 | −0.060 | 0.056 | −0.174 | −0.049 | −0.038 | 0.027 | 0.03 | 0.03 | 0.03 |
| 3000 | −0.072 | 0.098 | −0.227 | −0.054 | −0.047 | 0.027 | 0.03 | 0.03 | 0.03 |
| 2400 | −0.079 | 0.136 | −0.277 | −0.066 | −0.050 | 0.027 | 0.03 | 0.03 | 0.03 |
| 2000 | −0.086 | 0.183 | −0.323 | −0.065 | −0.057 | 0.027 | 0.03 | 0.03 | 0.03 |
| 1700 | −0.091 | 0.228 | −0.375 | −0.076 | −0.056 | 0.028 | 0.03 | 0.03 | 0.03 |
| 1450 | −0.091 | 0.292 | −0.434 | −0.082 | −0.060 | 0.028 | 0.03 | 0.03 | 0.03 |
| 1200 | −0.081 | 0.372 | −0.520 | −0.106 | −0.052 | 0.029 | 0.03 | 0.03 | 0.03 |
| 1050 | −0.067 | 0.440 | −0.591 | −0.132 | −0.042 | 0.029 | 0.03 | 0.03 | 0.03 |
| 900 | −0.035 | 0.524 | −0.692 | −0.192 | −0.012 | 0.030 | 0.03 | 0.03 | 0.03 |
| 780 | 0.017 | 0.616 | −0.813 | −0.278 | 0.035 | 0.032 | 0.04 | 0.03 | 0.04 |
| 736 | 0.061 | 0.661 | −0.888 | −0.356 | 0.076 | 0.033 | 0.04 | 0.04 | 0.04 |
| 706 | 0.093 | 0.691 | −0.942 | −0.410 | 0.106 | 0.034 | 0.04 | 0.04 | 0.04 |
| 680 | 0.140 | 0.725 | −1.013 | −0.495 | 0.151 | 0.035 | 0.04 | 0.04 | 0.05 |
| 647 | 0.204 | 0.767 | −1.106 | −0.610 | 0.213 | 0.036 | 0.04 | 0.04 | 0.05 |
| 618 | 0.290 | 0.812 | −1.222 | −0.767 | 0.297 | 0.036 | 0.04 | 0.04 | 0.05 |
| 600 | 0.364 | 0.844 | −1.319 | −0.904 | 0.369 | 0.036 | 0.04 | 0.04 | 0.05 |
| 559 | 0.563 | 0.913 | −1.572 | −1.277 | 0.565 | 0.030 | 0.03 | 0.03 | 0.04 |
| 520 | 0.745 | 0.961 | −1.800 | −1.626 | 0.746 | 0.020 | 0.02 | 0.02 | 0.03 |
| 500 | 0.828 | 0.976 | −1.905 | −1.788 | 0.829 | 0.013 | 0.01 | 0.01 | 0.02 |
| 471 | 0.879 | 0.987 | −1.973 | −1.887 | 0.880 | 0.009 | 0.01 | 0.01 | 0.01 |
| 450 | 0.916 | 0.992 | −2.021 | −1.959 | 0.916 | 0.007 | 0.01 | 0.01 | 0.01 |
| 390 | 0.954 | 0.998 | −2.071 | −2.033 | 0.954 | 0.003 | 0.01 | 0.00 | 0.00 |
| 340 | 0.964 | 0.999 | −2.086 | −2.052 | 0.964 | 0.002 | 0.00 | 0.00 | 0.00 |
| 300 | 0.969 | 1.000 | −2.093 | −2.062 | 0.969 | 0.002 | 0.00 | 0.00 | 0.00 |
| 260 | 0.970 | 1.000 | −2.094 | −2.065 | 0.970 | 0.002 | 0.00 | 0.00 | 0.00 |
| 225 | 0.973 | 1.000 | −2.097 | −2.070 | 0.973 | 0.002 | 0.00 | 0.00 | 0.00 |
| 195 | 0.974 | 1.000 | −2.099 | −2.074 | 0.974 | 0.002 | 0.00 | 0.00 | 0.00 |
| 170 | 0.975 | 1.000 | −2.100 | −2.075 | 0.975 | 0.001 | 0.00 | 0.00 | 0.00 |
| 145 | 0.976 | 1.000 | −2.101 | −2.077 | 0.976 | 0.001 | 0.00 | 0.00 | 0.00 |
| 125 | 0.976 | 1.000 | −2.101 | −2.078 | 0.976 | 0.001 | 0.00 | 0.00 | 0.00 |
| 105 | 0.976 | 1.000 | −2.101 | −2.078 | 0.976 | 0.001 | 0.00 | 0.00 | 0.00 |
| 90 | 0.976 | 1.000 | −2.101 | −2.078 | 0.976 | 0.001 | 0.00 | 0.00 | 0.00 |
| 75 | 0.976 | 1.000 | −2.101 | −2.078 | 0.976 | 0.001 | 0.00 | 0.00 | 0.00 |
| 62 | 0.976 | 1.000 | −2.101 | −2.078 | 0.976 | 0.001 | 0.00 | 0.00 | 0.00 |
| 50 | 0.976 | 1.000 | −2.101 | −2.078 | 0.976 | 0.001 | 0.00 | 0.00 | 0.00 |
| 40 | 0.976 | 1.000 | −2.101 | −2.078 | 0.976 | 0.001 | 0.00 | 0.00 | 0.00 |

The three sizes side by side, as 4×2×4 / 6×2×6 / 6×4×6 cells, with about 2667 / 1195 / 296 kept sweeps at each temperature. A larger box whose energy stays above a smaller one's may have fallen out of equilibrium, and its entropy is then too high
| T (K) | Energy (meV/atom) | Heat capacity (k per shared site) | Strongest wave of Na/Sr |
| --- | --- | --- | --- |
| 40000 | 24.69 / 24.88 / 24.95 | 0.00 / 0.00 / 0.00 | 0.10 / 0.05 / 0.03 |
| 16000 | 23.49 / 23.62 / 23.72 | 0.00 / 0.00 / 0.00 | 0.10 / 0.05 / 0.03 |
| 9000 | 22.12 / 22.26 / 22.31 | 0.01 / 0.01 / 0.01 | 0.10 / 0.05 / 0.03 |
| 6000 | 20.80 / 20.94 / 20.99 | 0.01 / 0.01 / 0.01 | 0.10 / 0.05 / 0.03 |
| 4000 | 19.22 / 19.27 / 19.33 | 0.02 / 0.02 / 0.02 | 0.10 / 0.05 / 0.03 |
| 3000 | 17.88 / 17.93 / 17.95 | 0.03 / 0.03 / 0.04 | 0.10 / 0.05 / 0.03 |
| 2400 | 16.67 / 16.73 / 16.79 | 0.05 / 0.05 / 0.05 | 0.10 / 0.05 / 0.03 |
| 2000 | 15.66 / 15.73 / 15.77 | 0.06 / 0.06 / 0.06 | 0.10 / 0.05 / 0.03 |
| 1700 | 14.69 / 14.77 / 14.78 | 0.07 / 0.07 / 0.07 | 0.10 / 0.05 / 0.03 |
| 1450 | 13.73 / 13.77 / 13.79 | 0.09 / 0.09 / 0.09 | 0.10 / 0.05 / 0.03 |
| 1200 | 12.50 / 12.56 / 12.57 | 0.12 / 0.11 / 0.12 | 0.10 / 0.05 / 0.03 |
| 1050 | 11.59 / 11.64 / 11.66 | 0.14 / 0.14 / 0.13 | 0.10 / 0.05 / 0.03 |
| 900 | 10.48 / 10.53 / 10.53 | 0.18 / 0.17 / 0.18 | 0.10 / 0.05 / 0.03 |
| 780 | 9.32 / 9.36 / 9.41 | 0.24 / 0.24 / 0.23 | 0.11 / 0.06 / 0.03 |
| 736 | 8.71 / 8.82 / 8.87 | 0.29 / 0.29 / 0.27 | 0.11 / 0.06 / 0.03 |
| 706 | 8.25 / 8.43 / 8.44 | 0.32 / 0.32 / 0.31 | 0.11 / 0.06 / 0.03 |
| 680 | 7.88 / 7.93 / 7.96 | 0.38 / 0.39 / 0.37 | 0.11 / 0.06 / 0.03 |
| 647 | 7.25 / 7.30 / 7.34 | 0.44 / 0.46 / 0.49 | 0.11 / 0.06 / 0.04 |
| 618 | 6.42 / 6.55 / 6.58 | 0.61 / 0.60 / 0.61 | 0.11 / 0.06 / 0.04 |
| 600 | 5.95 / 5.93 / 5.98 | 0.70 / 0.71 / 0.68 | 0.11 / 0.06 / 0.04 |
| 559 | 4.06 / 4.37 / 4.34 | 0.81 / 0.76 / 0.84 | 0.08 / 0.05 / 0.03 |
| 520 | 2.51 / 2.62 / 2.75 | 0.71 / 0.81 / 0.63 | 0.05 / 0.03 / 0.02 |
| 500 | 1.90 / 1.92 / 1.98 | 0.52 / 0.51 / 0.52 | 0.04 / 0.02 / 0.01 |
| 471 | 1.14 / 1.30 / 1.44 | 0.30 / 0.41 / 0.37 | 0.02 / 0.01 / 0.01 |
| 450 | 0.97 / 0.90 / 1.06 | 0.22 / 0.25 / 0.16 | 0.02 / 0.01 / 0.01 |
| 390 | 0.37 / 0.37 / 0.62 | 0.04 / 0.03 / 0.05 | 0.00 / 0.00 / 0.00 |
| 340 | 0.36 / 0.35 / 0.49 | 0.04 / 0.02 / 0.01 | 0.00 / 0.00 / 0.00 |
| 300 | 0.26 / 0.29 / 0.44 | 0.01 / 0.00 / 0.01 | 0.00 / 0.00 / 0.00 |
| 260 | 0.24 / 0.26 / 0.43 | 0.00 / 0.00 / 0.00 | 0.00 / 0.00 / 0.00 |
| 225 | 0.24 / 0.25 / 0.41 | 0.00 / 0.00 / 0.00 | 0.00 / 0.00 / 0.00 |
| 195 | 0.24 / 0.25 / 0.39 | 0.00 / 0.00 / 0.00 | 0.00 / 0.00 / 0.00 |
| 170 | 0.24 / 0.25 / 0.39 | 0.00 / 0.00 / 0.00 | 0.00 / 0.00 / 0.00 |
| 145 | 0.24 / 0.25 / 0.38 | 0.00 / 0.00 / 0.00 | 0.00 / 0.00 / 0.00 |
| 125 | 0.24 / 0.25 / 0.38 | 0.00 / 0.00 / 0.00 | 0.00 / 0.00 / 0.00 |
| 105 | 0.24 / 0.25 / 0.38 | 0.00 / 0.00 / 0.00 | 0.00 / 0.00 / 0.00 |
| 90 | 0.24 / 0.25 / 0.38 | 0.00 / 0.00 / 0.00 | 0.00 / 0.00 / 0.00 |
| 75 | 0.24 / 0.25 / 0.38 | 0.00 / 0.00 / 0.00 | 0.00 / 0.00 / 0.00 |
| 62 | 0.24 / 0.25 / 0.38 | 0.00 / 0.00 / 0.00 | 0.00 / 0.00 / 0.00 |
| 50 | 0.24 / 0.25 / 0.38 | 0.00 / 0.00 / 0.00 | 0.00 / 0.00 / 0.00 |
| 40 | 0.24 / 0.25 / 0.38 | 0.00 / 0.00 / 0.00 | 0.00 / 0.00 / 0.00 |
